# Thermal conductivity of the lattice: MnSnOF6, polymorph S7

The DFT runs are in VASP (r²SCAN+rVV10).

The nominal charges in MnSnOF6 are Mn +4, Sn +4, O -2 and F -1.

Thermal conductivity of the lattice of polymorph S7, from three-phonon and isotope scattering in the learned potential (phono3py, relaxation times, with the terms between branches)
| T (K) | Mean over directions (W/(m K)) | Share from coherence between branches |
| --- | --- | --- |
| 100 | 0.968 | 39% |
| 200 | 0.954 | 56% |
| 300 | 0.930 | 65% |
| 600 | 0.863 | 78% |
| 900 | 0.820 | 84% |

At 300 K, in W/(m K)
| Mean | Error bar | Along a | Along b | Along c | Mean with 30 nm grains |
| --- | --- | --- | --- | --- | --- |
| 0.93 | ±0.11 | 0.885 | 0.885 | 1.02 | 0.919 |

Sources of the error bar of S7, added in quadrature
| Source | Arithmetic | Change (W/(m K)) |
| --- | --- | --- |
| Mesh, carried on to an endless one | (0.930 − 0.902)/(∛(125/64) − 1) | 0.112 |
| Range of the constants | 0.899 − 0.902 | −0.003 |
| The potential against DFT, in the particle part | 0.326 × (0.97²/0.98^3.5 − 1) | 0.003 |
| The potential against DFT, in the coherence | 0.604 × (1/√0.98 − 1) | 0.006 |

Diffusivity κ/C and effusivity √(κC) of S7, from the mean conductivity and the harmonic heat capacity
| T (K) | κ (W/(m K)) | C (MJ/(m³ K)) | Diffusivity (mm²/s) | Effusivity (W √s/(m² K)) |
| --- | --- | --- | --- | --- |
| 100 | 0.968 | 1.31 | 0.737 | 1130 |
| 300 | 0.930 | 2.32 | 0.401 | 1470 |
| 600 | 0.863 | 2.62 | 0.330 | 1500 |

The modes of S7 at 300 K, with medians weighted by the heat carried as particles
| Median frequency (THz) | Speed (km/s) | Lifetime (ps) | Mean free path (nm) |
| --- | --- | --- | --- |
| 5.3 | 1.85 | 0.41 | 0.74 |

Anharmonicity of S7
| T (K) | Width ÷ frequency, capped at 100%, mean by heat capacity | Heat capacity in overdamped modes | Anharmonic share of the rms force |
| --- | --- | --- | --- |
| 100 | 10.5% | 0.5% | 79% |
| 300 | 18.9% | 5.4% | 93% |
| 600 | 28.2% | 8.6% | 92% |

The potential's forces over r²SCAN+rVV10's (with moments over 0.3 μB pointing up on 2 O and 2 Mn and down on 2 O and 2 Mn, and U = 1.70 eV on Mn, from the calculation of U), in a shaken cell of S7
| Part | Ratio | Rms miss |
| --- | --- | --- |
| Harmonic | 0.98 | 5% |
| Anharmonic | 0.97 | 5% |

Limits and warnings
The bar is the mean's alone, and covers the mesh and the range of the third-order constants, and the potential's difference from DFT. It doesn't cover the harmonic supercell's size, four-phonon scattering, the shift of frequencies with temperature or defects, which may matter more.
The value of S7 at 300 K is finite only because the isotopes' width, which is overstated in its flat branches, stops modes that have almost no three-phonon decay. In a real crystal four-phonon scattering would limit them too.
In S7 the modes' widths at 300 K average 19% of their frequencies, counting none as over 100%, and modes wider than their frequency hold 5.4% of the heat capacity. The theory takes the widths to be small, so the value is far rougher than its bar.
The potential has no spins, so magnetic order, its heat capacity and its coupling to the lattice are left out.
In S7 79% of the rms force at 100 K isn't harmonic, so its values at that temperature and above are rough.
No separate long-range electric term is added to the phonons, so the splitting of longitudinal from transverse optical modes is missing at Γ and rough near it.
The values are for a perfect crystal, and assume that the phase survives at each temperature.

Wall time and hardware
The test of anharmonicity, the third-order constants and phono3py's three runs, in the learned potential, for S7 (36 atoms in the cell): 236 s on one H100 and 20 CPU cores, both shared with up to five other calculations.
Three self-consistent points with forces in r²SCAN+rVV10 (VASP, without symmetry), for S7 (36 atoms in the cell): 59 min on 16 CPU cores.


